# A search for the whole electrode reaction for F1-1: Ga2Ir3Pb3O12

Its self-consistent runs, the preliminary ones and those for corrections included. Energies and band edges depend on the cutoff and k-points, and different programs and functionals share no zero
| Program | Functional | Cutoff (eV) | Cell | Å³/atom | k-points | Energy (eV) | Pressure (GPa) | Largest force (eV/Å) |
| --- | --- | --- | --- | --- | --- | --- | --- | --- |
| VASP | r2scan+rvv10 (spin) | 500 | Ga4O6 | 10.505 | 20 | −99.73095 |  | 0.1002 |
| VASP | r2scan+rvv10 | 600 | Ga4O6 | 10.472 | 13 | −99.74657 | 0.013 | 0.0109 |
| VASP | r2scan+rvv10 | 600 | Ga4O6 | 10.472 | 58 | −99.75135 | 0.030 | 0.0109 |
| VASP | r2scan+rvv10 (spin) | 500 | Pb2O2 | 21.230 | 15 | −127.69111 |  | 0.1246 |
| VASP | r2scan+rvv10 | 600 | Pb2O2 | 19.862 | 9 | −127.71699 | 0.053 | 0.0000 |
| VASP | r2scan+rvv10 | 600 | Pb2O2 | 19.862 | 39 | −127.71954 | 0.024 | 0.0107 |
| VASP | r2scan+rvv10 (spin) | 500 | Ir4O13Pb4 | 12.947 | 3 | −532.26070 |  | 0.1254 |
| VASP | r2scan+rvv10 | 600 | Ir4O13Pb4 | 12.829 | 4 | −532.34025 | 0.008 | 0.0114 |
| VASP | r2scan+rvv10 (spin) | 500 | Ir4O13Pb4 | 12.829 | 8 | −532.23381 |  | 0.2208 |
| VASP | r2scan+rvv10 | 500 | Ir4O13Pb4 | 12.829 | 8 | −532.23381 |  | 0.2186 |
| VASP | r2scan+rvv10 (spin) | 500 | Ir4O13Pb4 | 12.829 | 13 | −532.23249 |  | 0.2199 |
| VASP | r2scan+rvv10 | 600 | Ir4O13Pb4 | 12.829 | 16 | −532.28317 | −0.235 | 0.1901 |
| VASP | r2scan+rvv10 | 600 | Ir4O13Pb4 | 12.757 | 16 | −532.30745 | −0.040 | 0.0083 |
| VASP | r2scan+rvv10 (spin) | 500 | Li12Ir8 | 14.934 | 4 | −474.74447 |  | 0.1928 |
| VASP | r2scan+rvv10 | 600 | Li12Ir8 | 14.649 | 6 | −474.98555 | −0.052 | 0.0021 |
| VASP | r2scan+rvv10 (spin) | 500 | Li12Ir8 | 14.649 | 10 | −474.83951 |  | 0.0158 |
| VASP | r2scan+rvv10 | 500 | Li12Ir8 | 14.649 | 10 | −474.83951 |  | 0.0166 |
| VASP | r2scan+rvv10 | 600 | Li12Ir8 | 14.649 | 19 | −474.92263 | −0.183 | 0.0145 |
| VASP | r2scan+rvv10 (spin) | 500 | Li2O1 | 7.961 | 16 | −19.90133 |  | 0.0000 |
| VASP | r2scan+rvv10 | 600 | Li2O1 | 7.968 | 10 | −19.90801 | 0.002 | 0.0000 |
| VASP | r2scan+rvv10 | 600 | Li2O1 | 7.968 | 35 | −19.90823 | 0.003 | 0.0000 |
| VASP | r2scan+rvv10 (spin) | 500 | Li30Pb8 | 19.322 | 3 | −579.78256 |  | 0.0607 |
| VASP | r2scan+rvv10 | 600 | Li30Pb8 | 19.120 | 4 | −580.10909 | 0.016 | 0.0137 |
| VASP | r2scan+rvv10 | 600 | Li30Pb8 | 19.120 | 8 | −580.08056 | −0.078 | 0.0127 |
| VASP | r2scan+rvv10 (spin) | 500 | Li2Ga1Ir1 | 13.095 | 10 | −73.35074 |  | 0.0000 |
| VASP | r2scan+rvv10 | 600 | Li2Ga1Ir1 | 13.066 | 10 | −73.36688 | 0.003 | 0.0000 |
| VASP | r2scan+rvv10 | 600 | Li2Ga1Ir1 | 13.066 | 84 | −73.40980 | −0.553 | 0.0000 |
| VASP | r2scan+rvv10 (spin) | 500 | Li7Pb2 | 18.261 | 7 | −142.82864 |  | 0.0860 |
| VASP | r2scan+rvv10 | 600 | Li7Pb2 | 18.222 | 12 | −143.01987 | 0.020 | 0.0059 |
| VASP | r2scan+rvv10 | 600 | Li7Pb2 | 18.222 | 44 | −142.94920 | −0.067 | 0.0198 |
| VASP | r2scan+rvv10 (spin) | 500 | Ga5Li9Ir4 | 13.390 | 7 | −309.39241 |  | 0.0673 |
| VASP | r2scan+rvv10 | 600 | Ga5Li9Ir4 | 13.311 | 7 | −309.46994 | −0.037 | 0.0383 |
| VASP | r2scan+rvv10 | 600 | Ga5Li9Ir4 | 13.311 | 27 | −309.58836 | −0.156 | 0.0653 |
